# A search for the whole electrode reaction for S38: Ag4B2OF8

Its self-consistent runs, the preliminary ones and those for corrections included. Energies and band edges depend on the cutoff and k-points, and different programs and functionals share no zero
| Program | Functional | Cutoff (eV) | Cell | Å³/atom | k-points | Energy (eV) | Pressure (GPa) | Largest force (eV/Å) |
| --- | --- | --- | --- | --- | --- | --- | --- | --- |
| VASP | r2scan+rvv10 (spin) | 500 | Ag2F1 | 14.834 | 24 | −42.90805 |  | 0.1391 |
| VASP | r2scan+rvv10 | 600 | Ag2F1 | 14.563 | 28 | −42.88066 | 0.032 | 0.0129 |
| VASP | r2scan+rvv10 (spin) | 500 | Ag2F1 | 14.563 | 69 | −42.87838 |  | 0.0071 |
| VASP | r2scan+rvv10 | 500 | Ag2F1 | 14.563 | 69 | −42.87837 |  | 0.0102 |
| VASP | r2scan+rvv10 (spin) | 500 | Ag2F1 | 14.563 | 69 | −42.87837 |  | 0.0152 |
| VASP | r2scan+rvv10 (spin) | 500 | Ag4F2 | 14.563 | 92 | −85.75259 |  | 0.0108 |
| VASP | r2scan+rvv10 | 600 | Ag2F1 | 14.563 | 303 | −42.91054 | −0.033 | 0.0083 |
| VASP | r2scan+rvv10 (spin) | 500 | Ag4O4 | 13.552 | 18 | −99.57934 |  | 0.1103 |
| VASP | r2scan+rvv10 | 600 | Ag4O4 | 13.213 | 18 | −99.66034 | 0.028 | 0.0141 |
| VASP | r2scan+rvv10 | 600 | Ag4O4 | 13.213 | 82 | −99.67556 | 0.003 | 0.0161 |
| VASP | r2scan+rvv10 | 600 | Ag4O4 | 13.213 | 56 | −99.67621 | −0.004 | 0.0181 |
| VASP | r2scan+rvv10 (spin) | 500 | Ag4B4F16 | 11.825 | 10 | −209.75626 |  | 0.1112 |
| VASP | r2scan+rvv10 | 600 | Ag4B4F16 | 11.425 | 6 | −209.84286 | −0.030 | 0.0117 |
| VASP | r2scan+rvv10 | 600 | Ag4B4F16 | 11.425 | 24 | −209.84324 | −0.037 | 0.0128 |
| VASP | r2scan+rvv10 (spin) | 500 | Ag6B12O24 | 9.866 | 8 | −419.52337 |  | 0.3338 |
| VASP | r2scan+rvv10 (spin) | 600 | Ag6B12O24 | 9.762 | 8 | −419.65868 | 0.038 | 0.0097 |
| VASP | r2scan+rvv10 (spin) | 600 | Ag6B12O24 | 9.762 | 21 | −419.65899 | 0.009 | 0.0100 |
| VASP | r2scan+rvv10 | 500 | Ag6B12O24 | 9.762 | 8 | −418.48163 |  | 0.2066 |
| VASP | r2scan+rvv10 (spin) | 500 | Ag6B12O24 | 9.762 | 8 | −419.57639 |  | 0.0138 |
| VASP | r2scan+rvv10 (spin) | 500 | Ag6B12O24 | 9.762 | 8 | −419.55641 |  | 0.0181 |
| VASP | r2scan+rvv10 (spin) | 500 | Ag6B12O24 | 9.762 | 10 | −419.63341 |  | 0.0546 |
| VASP | r2scan+rvv10 (spin) | 600 | Ag6B12O24 | 9.762 | 12 | −419.71757 | −0.011 | 0.0532 |
| VASP | r2scan+rvv10 (spin) | 500 | Ag5F4 | 14.809 | 14 | −114.54464 |  | 0.1505 |
| VASP | r2scan+rvv10 | 600 | Ag5F4 | 14.059 | 25 | −114.72611 | 0.001 | 0.0154 |
| VASP | r2scan+rvv10 (spin) | 500 | Ag5F4 | 14.059 | 58 | −114.65051 |  | 0.0233 |
| VASP | r2scan+rvv10 | 500 | Ag5F4 | 14.059 | 58 | −114.65052 |  | 0.0190 |
| VASP | r2scan+rvv10 (spin) | 500 | Ag5F4 | 14.059 | 58 | −114.65051 |  | 0.0199 |
| VASP | r2scan+rvv10 (spin) | 500 | Ag5F4 | 14.059 | 58 | −114.65052 |  | 0.0220 |
| VASP | r2scan+rvv10 (spin) | 500 | Ag5F4 | 14.059 | 58 | −114.65053 |  | 0.0207 |
| VASP | r2scan+rvv10 (spin) | 500 | Ag10F8 | 14.059 | 62 | −229.32188 |  | 0.0285 |
| VASP | r2scan+rvv10 | 500 | Ag5F4 | 14.059 | 69 | −114.66126 |  | 0.0291 |
| VASP | r2scan+rvv10 (spin) | 500 | Ag5F4 | 14.059 | 58 | −114.65051 |  | 0.0213 |
| VASP | r2scan+rvv10 | 600 | Ag5F4 | 14.059 | 111 | −114.73231 | −0.037 | 0.0230 |
| VASP | r2scan+rvv10 (spin) | 500 | Ag12B12O12F24 | 11.989 | 6 | −581.14119 |  | 0.1477 |
| VASP | r2scan+rvv10 | 600 | Ag12B12O12F24 | 11.343 | 5 | −581.64852 | −0.110 | 0.0361 |
| VASP | r2scan+rvv10 | 600 | Ag12B12O12F24 | 11.343 | 13 | −581.65149 | −0.009 | 0.0353 |
| VASP | r2scan+rvv10 (spin) | 500 | Li16Ag10 | 16.644 | 4 | −255.78472 |  | 0.0268 |
| VASP | r2scan+rvv10 | 600 | Li16Ag10 | 16.288 | 4 | −256.07213 | 0.004 | 0.0158 |
| VASP | r2scan+rvv10 (spin) | 500 | Li16Ag10 | 16.288 | 8 | −255.66949 |  | 0.0608 |
| VASP | r2scan+rvv10 | 500 | Li16Ag10 | 16.288 | 8 | −255.66948 |  | 0.0631 |
| VASP | r2scan+rvv10 | 600 | Li16Ag10 | 16.288 | 10 | −255.95654 | 0.004 | 0.0564 |
| VASP | r2scan+rvv10 (spin) | 500 | Li8B7 | 10.120 | 10 | −87.21470 |  | 0.0824 |
| VASP | r2scan+rvv10 | 600 | Li8B7 | 10.092 | 14 | −87.23189 | 0.002 | 0.0067 |
| VASP | r2scan+rvv10 | 600 | Li8B7 | 10.092 | 42 | −87.24188 | −0.116 | 0.0066 |
| VASP | r2scan+rvv10 (spin) | 500 | Li1F1 | 8.176 | 20 | −13.27824 |  | 0.0000 |
| VASP | r2scan+rvv10 | 600 | Li1F1 | 7.865 | 16 | −13.28396 | 0.098 | 0.0000 |
| VASP | r2scan+rvv10 | 600 | Li1F1 | 7.865 | 56 | −13.28395 | −0.220 | 0.0000 |
| VASP | r2scan+rvv10 (spin) | 500 | Li2O1 | 7.961 | 16 | −19.90133 |  | 0.0000 |
| VASP | r2scan+rvv10 | 600 | Li2O1 | 7.968 | 10 | −19.90801 | 0.002 | 0.0000 |
| VASP | r2scan+rvv10 | 600 | Li2O1 | 7.968 | 35 | −19.90823 | 0.003 | 0.0000 |
| VASP | r2scan+rvv10 (spin) | 500 | Ag2Li2 | 15.945 | 12 | −46.17970 |  | 0.0000 |
| VASP | r2scan+rvv10 | 600 | Ag2Li2 | 15.832 | 21 | −46.16756 | −0.049 | 0.0000 |
| VASP | r2scan+rvv10 (spin) | 500 | Ag2Li2 | 15.832 | 48 | −46.18373 |  | 0.0000 |
| VASP | r2scan+rvv10 | 500 | Ag2Li2 | 15.832 | 48 | −46.18373 |  | 0.0000 |
| VASP | r2scan+rvv10 | 600 | Ag2Li2 | 15.832 | 180 | −46.22220 | −0.619 | 0.0000 |
